# Charges and bonding: Ag4B2OF8, polymorph S2

Calculated with VASP (r²SCAN+rVV10, r²SCAN and HSE06).

The nominal charges in Ag4B2OF8 are Ag +1, B +3, O -2 and F -1.

Charges and bonding of Ag4B2OF8 in polymorph S2
Structure: S2 (P21), 60 atoms
Method: Bader basins of the density in r²SCAN with rVV10, by critic2

Bader charges (e) and basin volumes (Å³), as each element's mean (± is the change with lighter settings and to HSE06, and at least 0.01)
Ag: +0.75 ± 0.02, nominal charge +1, volume 18.7, sites from +0.66 to +0.82
B: +2.49 ± 0.02, nominal charge +3, volume 1.1, sites from +2.48 to +2.50
O: -1.32 ± 0.01, nominal charge -2, volume 11.4
F: -0.83 ± 0.01, nominal charge -1, volume 12.5, sites from -0.86 to -0.73
Nominal charges are assumed with the formula, for every polymorph alike, and need not be this structure's oxidation states

Hirshfeld charges (e), as each element's mean
Ag +0.31, B +0.21, O -0.30, F -0.17

Least density on the line between neighbours (e/Å³), as a mean, with their mean distance and the ELF there
B–O: 1.31 at 1.41 Å, ELF 0.78
B–F: 1.10 at 1.41 Å, ELF 0.63
Ag–O: 0.49 at 2.18 Å, ELF 0.14
Ag–F: 0.22 at 2.46 Å, ELF 0.05
Ag–Ag: 0.16 at 2.98 Å, ELF 0.09
Only the outer shell of B counts in this ELF, which raises it beside that element even where a bond is ionic. A high value there doesn't show covalent bonding.

Range of the smooth density's electrostatic energy at the nuclei, among each element's sites (eV; not core levels: no exchange, correlation or one-centre terms)
Ag 1.01, B 0.70, O 0.05, F 1.60

Wall time and hardware
Rough PBE steps, only to start the orbitals (for the charges), in VASP at 600 eV, 60 atoms of S2 (P21), 8 k-points, 342 bands: 628 s on 16 CPU cores (Intel(R) Xeon(R) Processor)
r²SCAN+rVV10, self-consistent (for the charges), in VASP at 600 eV, 60 atoms of S2 (P21), 8 k-points, 342 bands: 825 s on 16 CPU cores (Intel(R) Xeon(R) Processor)
r²SCAN+rVV10, ELF of converged orbitals (for the charges), in VASP at 600 eV, 60 atoms of S2 (P21), 8 k-points, 344 bands: 22 s on 16 CPU cores (Intel(R) Xeon(R) Processor)
Rough PBE steps, only to start the orbitals (for the charges' error bars), in VASP at 500 eV, 60 atoms of S2 (P21), 4 k-points, 344 bands: 201 s on 16 CPU cores (AMD EPYC)
r²SCAN, self-consistent (for the charges' error bars), in VASP at 500 eV, 60 atoms of S2 (P21), 4 k-points, 344 bands: 231 s on 16 CPU cores (AMD EPYC)
HSE06, self-consistent from converged r²SCAN orbitals (for the charges' error bars), in VASP at 500 eV, 60 atoms of S2 (P21), 4 k-points, 300 bands: 6808 s on 16 CPU cores (AMD EPYC)
Bader basins in critic2, 60 atoms of S2 (P21), grid 108×128×180: 9.7 s with 16 CPU threads (Intel(R) Xeon(R) Processor)
Hirshfeld charges in critic2, 60 atoms of S2 (P21), grid 108×128×180: 22.5 s with 16 CPU threads (Intel(R) Xeon(R) Processor)
